# Phonons of MnSb2O6 in DFT: Mn3VSb3O13

Calculated with VASP (r²SCAN+rVV10) and phonopy.

## The displacements

| Run | Atom | Displacement (Å) | Energy above the undisplaced cell (meV) | Restoring force over displacement (eV/Å²) | Electronic steps |
| --- | --- | --- | --- | --- | --- |
| 1 | O 1 | 0.0176 0.0000 0.0094 | 4.24 | 17.999 | 34 |
| 2 | O 1 | −0.0088 0.0153 0.0094 | 2.40 | 7.669 | 33 |
| 3 | O 1 | −0.0088 −0.0153 0.0094 | 4.06 | 16.589 | 31 |
| 4 | O 10 | 0.0176 0.0000 0.0094 | 4.73 | 18.422 | 37 |
| 5 | O 10 | −0.0088 0.0153 0.0094 | 2.41 | 7.987 | 40 |
| 6 | O 10 | −0.0088 −0.0153 0.0094 | 4.31 | 17.594 | 35 |
| 7 | O 19 | 0.0176 0.0000 0.0094 | 4.84 | 19.989 | 31 |
| 8 | O 19 | −0.0088 0.0153 0.0094 | 4.63 | 18.205 | 30 |
| 9 | O 19 | −0.0088 −0.0153 0.0094 | 2.32 | 7.861 | 38 |
| 10 | O 28 | 0.0176 0.0000 0.0094 | 2.61 | 9.108 | 32 |
| 11 | O 28 | −0.0088 0.0153 0.0094 | 3.85 | 15.425 | 40 |
| 12 | O 28 | −0.0088 −0.0153 0.0094 | 4.56 | 19.780 | 34 |
| 13 | O 37 | 0.0176 0.0000 0.0094 | 2.58 | 9.798 | 33 |
| 14 | O 37 | −0.0088 0.0153 0.0094 | 2.50 | 7.849 | 43 |
| 15 | O 37 | −0.0088 −0.0153 0.0094 | 5.91 | 25.951 | 37 |
| 16 | O 46 | 0.0176 0.0000 0.0094 | 4.52 | 17.631 | 31 |
| 17 | O 46 | −0.0088 0.0153 0.0094 | 4.25 | 17.602 | 38 |
| 18 | O 46 | −0.0088 −0.0153 0.0094 | 2.45 | 8.338 | 31 |
| 19 | Mn 55 | 0.0176 0.0000 0.0094 | 2.71 | 8.546 | 36 |
| 20 | Mn 55 | −0.0088 0.0153 0.0094 | 2.28 | 7.926 | 35 |
| 21 | Mn 55 | −0.0088 −0.0153 0.0094 | 2.27 | 7.200 | 32 |
| 22 | Sb 64 | 0.0176 0.0000 0.0094 | 8.31 | 37.536 | 35 |
| 23 | Sb 67 | 0.0176 0.0000 0.0094 | 8.42 | 38.182 | 33 |
| 24 | Sb 70 | 0.0176 0.0000 0.0094 | 8.47 | 38.273 | 32 |
| 25 | Sb 73 | 0.0176 0.0000 0.0094 | 7.16 | 32.347 | 36 |
| 26 | Sb 73 | −0.0088 0.0153 0.0094 | 8.13 | 36.479 | 37 |
| 27 | Sb 73 | −0.0088 −0.0153 0.0094 | 7.92 | 35.475 | 34 |
| 28 | O 1 | −0.0176 0.0000 −0.0094 | 4.72 | 18.822 | 33 |
| 29 | O 1 | 0.0088 −0.0153 −0.0094 | 2.25 | 7.655 | 33 |
| 30 | O 1 | 0.0088 0.0153 −0.0094 | 4.48 | 17.776 | 33 |
| 31 | O 10 | −0.0176 0.0000 −0.0094 | 4.13 | 17.909 | 34 |
| 32 | O 10 | 0.0088 −0.0153 −0.0094 | 2.40 | 8.000 | 34 |
| 33 | O 10 | 0.0088 0.0153 −0.0094 | 4.11 | 16.585 | 34 |
| 34 | O 19 | −0.0176 0.0000 −0.0094 | 4.46 | 18.595 | 35 |
| 35 | O 19 | 0.0088 −0.0153 −0.0094 | 4.14 | 17.591 | 34 |
| 36 | O 19 | 0.0088 0.0153 −0.0094 | 2.44 | 7.883 | 36 |
| 37 | O 28 | −0.0176 0.0000 −0.0094 | 2.56 | 9.025 | 34 |
| 38 | O 28 | 0.0088 −0.0153 −0.0094 | 4.11 | 16.365 | 40 |
| 39 | O 28 | 0.0088 0.0153 −0.0094 | 5.07 | 20.370 | 35 |
| 40 | O 37 | −0.0176 0.0000 −0.0094 | 2.86 | 9.532 | 34 |
| 41 | O 37 | 0.0088 −0.0153 −0.0094 | 2.27 | 8.090 | 35 |
| 42 | O 37 | 0.0088 0.0153 −0.0094 | 6.05 | 25.829 | 37 |
| 43 | O 46 | −0.0176 0.0000 −0.0094 | 3.92 | 16.617 | 35 |
| 44 | O 46 | 0.0088 −0.0153 −0.0094 | 4.63 | 18.753 | 33 |
| 45 | O 46 | 0.0088 0.0153 −0.0094 | 2.45 | 8.277 | 36 |
| 46 | Mn 55 | −0.0176 0.0000 −0.0094 | 2.43 | 9.113 | 32 |
| 47 | Mn 55 | 0.0088 −0.0153 −0.0094 | 2.38 | 7.183 | 36 |
| 48 | Mn 55 | 0.0088 0.0153 −0.0094 | 2.37 | 8.036 | 30 |
| 49 | Sb 64 | −0.0176 0.0000 −0.0094 | 8.30 | 37.512 | 35 |
| 50 | Sb 67 | −0.0176 0.0000 −0.0094 | 8.56 | 38.794 | 33 |
| 51 | Sb 70 | −0.0176 0.0000 −0.0094 | 8.49 | 38.688 | 48 |
| 52 | Sb 73 | −0.0176 0.0000 −0.0094 | 7.32 | 32.141 | 35 |
| 53 | Sb 73 | 0.0088 −0.0153 −0.0094 | 8.04 | 36.468 | 37 |
| 54 | Sb 73 | 0.0088 0.0153 −0.0094 | 7.72 | 34.761 | 35 |

## The run that the report quotes

```
DAV:  27    -0.105215476537E+04   -0.44019E-04   -0.15922E-04 26384   0.831E-02    0.687E-02
DAV:  28    -0.105215477958E+04   -0.14216E-04   -0.27792E-05 19368   0.545E-02    0.649E-02
DAV:  29    -0.105215478660E+04   -0.70203E-05   -0.13650E-05 15184   0.391E-02    0.451E-02
DAV:  30    -0.105215480550E+04   -0.18901E-04   -0.29592E-05 18648   0.560E-02    0.401E-02
DAV:  31    -0.105215481161E+04   -0.61029E-05   -0.39525E-06 12384   0.497E-02    0.344E-02
DAV:  32    -0.105215482562E+04   -0.14018E-04   -0.32500E-06 12184   0.330E-02    0.260E-02
DAV:  33    -0.105215482466E+04    0.96856E-06   -0.27316E-06 11792   0.242E-02
   1 F= -.10521548E+04 E0= -.10521548E+04  d E =-.771844E-06  mag=    45.0000
```

```
  FREE ENERGIE OF THE ION-ELECTRON SYSTEM (eV)
  ---------------------------------------------------
  free  energy   TOTEN  =     -1052.15482466 eV

  energy  without entropy=    -1052.15482388  energy(sigma->0) =    -1052.15482427
 POSITION                                       TOTAL-FORCE (eV/Angst)
 -----------------------------------------------------------------------------------
     -2.95254     -1.68986      5.74563        -0.000357     -0.006493      0.006656
     -2.95254     -1.68986     10.45129        -0.128945     -0.044003     -0.103640
      5.87486     -1.68986      5.74563         0.006402     -0.006082      0.011278
      2.93973     -1.71204     10.45129         0.007054      0.004512      0.019137
     -1.47396      5.93271      5.74563        -0.084650      0.017692      0.010687
      2.93973     -1.71204      5.74563         0.003798      0.005664      0.008516
     -4.40089     -4.24284      5.74563        -0.014375      0.001949      0.011654
      0.01280      3.40191      5.74563        -0.047941      0.036606     -0.028240
      0.01280      3.40191     10.45129        -0.007670      0.000531      0.010735
      0.01280     -3.40191      8.37135        -0.000170     -0.000648     -0.005442
      4.42650      4.24284      8.37135         0.015630      0.006779     -0.003095
      0.01280     -3.40191      3.66569        -0.007742      0.000291     -0.011315
      1.46116     -5.95489      8.37135         0.004422      0.007473     -0.005570
     -2.95254      1.68986      3.66569         0.005548      0.016725     -0.009171
     -2.95254      1.68986      8.37135         0.000858      0.004832     -0.010781
      2.93973      1.71204      3.66569         0.007265     -0.012639     -0.011375
      2.93973      1.71204      8.37135         0.008828     -0.005232     -0.005090
     -5.88766      1.71204      8.37135         0.001069     -0.009100     -0.010201
     -1.56350      4.49514      3.61867        -0.186489     -0.070016     -0.144204
     -1.56350      4.49514      8.32433        -0.005553     -0.006180     -0.010969
      2.85020     -3.14961      8.32433         0.001374     -0.006078     -0.004501
     -3.11116     -3.60160      8.32433        -0.065422      0.034874      0.010347
      1.30254      4.04315      8.32433         0.007585     -0.001304      0.000433
     -3.11116     -3.60160      3.61867         0.006265      0.002883     -0.006909
     -4.15274     -0.89354      8.32433        -0.062332      0.025086     -0.064366
      4.67466     -0.89354      3.61867        -0.009447      0.006007     -0.002184
      4.67466     -0.89354      8.32433        -0.005785      0.006298     -0.007134
     -4.15274      0.89354     10.49831        -0.017727      0.007414      0.003527
      4.67466      0.89354      5.79265        -0.002931     -0.006110      0.010293
     -4.15274      0.89354      5.79265        -0.005777     -0.000563      0.006917
      1.30254     -4.04315      5.79265         0.007247     -0.001307      0.006732
      1.30254     -4.04315     10.49831         0.017796     -0.001657      0.018097
     -3.11116      3.60160      5.79265         0.021723      0.013744     -0.003748
     -1.56350     -4.49514      5.79265        -0.003730      0.006803      0.003980
      2.85020      3.14961      5.79265         0.013074     -0.001629      0.008429
      2.85020      3.14961     10.49831         0.006226      0.009136      0.009518
     -2.98067     -6.85892      5.94484         0.006497     -0.010779      0.001171
      1.43303      0.78583      5.94484         0.005382     -0.010931      0.004465
      1.43303      0.78583     10.65050         0.009240     -0.008318      0.006938
     -1.39707      0.84812     10.65050         0.016192      0.020540      0.011176
      7.43033      0.84812      5.94484         0.004235      0.008924      0.005305
     -1.39707      0.84812      5.94484        -0.005182      0.006807     -0.003606
     -0.03596     -1.63396      5.94484        -0.005387     -0.004002     -0.001732
     -0.03596     -1.63396     10.65050         0.004729     -0.000907      0.006588
     -4.44966      6.01079      5.94484         0.000416     -0.006769     -0.003181
     -0.03596      1.63396      3.46648        -0.018307     -0.004657     -0.012288
     -0.03596      1.63396      8.17214        -0.005871      0.003646      0.000032
      4.37774     -6.01079      8.17214        -0.003085      0.000952      0.001763
     -1.39707     -0.84812      8.17214         0.010265     -0.000838     -0.017229
      3.01663      6.79663      8.17214         0.009441     -0.005733      0.005056
     -1.39707     -0.84812      3.46648         0.001211     -0.008827     -0.004031
     -7.39437     -0.78583      8.17214         0.026346     -0.017238      0.013665
      1.43303     -0.78583      3.46648         0.007370      0.005400     -0.008757
      1.43303     -0.78583      8.17214         0.010569      0.003672      0.000175
      3.24839      0.00000      2.35283         0.009309      0.017992      0.010056
      3.24839     -0.00000      7.05849        -0.007252      0.004886     -0.004955
     -5.57900     -0.00000      7.05849        -0.001902      0.021763     -0.012279
     -1.62420     -2.81319      7.05849        -0.004474      0.000152      0.016772
      2.78950      4.83156      7.05849        -0.031141      0.016564     -0.038313
     -1.62420     -2.81319      2.35283         0.002704      0.002215     -0.000216
     -1.62420      2.81319      2.35283        -0.002173     -0.045083     -0.032991
     -1.62420      2.81319      7.05849         0.015330     -0.011777      0.001965
      2.78950     -4.83156      7.05849        -0.002216     -0.009970     -0.005574
     -0.00000      0.00000      2.35283        -0.003536      0.009308      0.008619
      0.00000      0.00000      7.05849        -0.005523     -0.001218      0.004901
     -0.00000     -0.00000     11.76416        -0.030816      0.006109     -0.021827
     -4.43135     -2.54825      9.37306         0.736284     -0.000022      0.271662
     -0.00000      5.09650      9.38247         0.006027     -0.000093     -0.005200
      4.41369     -2.54825      9.38247         0.006274     -0.000038     -0.005298
      0.00000     -5.09650      4.73452         0.002608     -0.004605      0.006463
      4.41370      2.54825      4.73452        -0.018329      0.001717     -0.003583
     -4.41369      2.54825      4.73452        -0.019845     -0.016551     -0.004718
     -2.68885     -0.00000      9.41132        -0.000633     -0.112166      0.062400
      6.13854      0.00000      4.70566        -0.000729     -0.002438     -0.008898
     -2.68885      0.00000      4.70566         0.011915     -0.005980      0.006159
      1.34443     -2.32861      9.41132        -0.018454      0.007113     -0.010318
     -3.06927      5.31614      4.70566        -0.178350      0.037427      0.038928
      1.34443     -2.32861      4.70566        -0.003033      0.002807      0.008213
     -3.06927     -5.31614      4.70566         0.003369     -0.000241      0.000879
      1.34443      2.32861      4.70566        -0.012644      0.074963      0.010687
      1.34443      2.32861      9.41132        -0.011952     -0.000031     -0.008044
 -----------------------------------------------------------------------------------
    total drift:                                0.000364     -0.000209     -0.022020
```

## Frequencies at the wave vectors that the supercell holds, in THz

(−0.333, 0.333, 0.333): 2.61 2.69 2.79 3.03 3.09 3.11 4.00 4.04 4.17 4.67 4.68 4.71 5.07 5.15 5.19 5.56 5.69 5.73 6.01 6.11 6.13 6.49 6.73 7.06 7.27 7.27 7.62 7.63 7.82 8.01 8.44 8.62 8.75 8.77 8.96 9.21 9.27 9.30 9.94 10.16 10.51 10.83 10.94 11.08 11.89 12.86 12.88 13.42 13.50 14.17 14.60 15.06 15.24 15.30 15.35 16.02 16.07 16.08 16.57 16.72 16.75 17.24 17.33 17.43 17.57 18.16 18.33 18.57 18.79 19.22 19.57 19.93 19.94 20.41 20.45 20.46 20.65 21.36 21.40 21.98 23.22
